# Phonons of PdCl2 in DFT: Pd2SCl6

Calculated with VASP (r²SCAN+rVV10) and phonopy.

## The displacements

| Run | Atom | Displacement (Å) | Energy above the undisplaced cell (meV) | Restoring force over displacement (eV/Å²) | Electronic steps |
| --- | --- | --- | --- | --- | --- |
| 1 | Cl 1 | −0.0068 −0.0147 −0.0118 | 0.77 | 3.726 | 11 |
| 2 | Cl 1 | 0.0068 −0.0147 0.0118 | 1.75 | 8.592 | 10 |
| 3 | Cl 1 | −0.0200 0.0000 0.0000 | 1.80 | 8.765 | 11 |
| 4 | Pd 33 | −0.0068 −0.0147 −0.0118 | 3.24 | 16.187 | 11 |
| 5 | Pd 33 | 0.0068 −0.0147 0.0118 | 1.44 | 7.149 | 12 |
| 6 | Pd 33 | −0.0200 0.0000 0.0000 | 2.90 | 14.481 | 11 |
| 7 | Cl 1 | 0.0068 0.0147 0.0118 | 0.75 | 3.798 | 9 |
| 8 | Cl 1 | −0.0068 0.0147 −0.0118 | 1.82 | 9.193 | 11 |
| 9 | Cl 1 | 0.0200 0.0000 −0.0000 | 1.64 | 8.409 | 11 |
| 10 | Pd 33 | 0.0068 0.0147 0.0118 | 3.24 | 16.186 | 11 |
| 11 | Pd 33 | −0.0068 0.0147 −0.0118 | 1.44 | 7.147 | 11 |
| 12 | Pd 33 | 0.0200 0.0000 −0.0000 | 2.90 | 14.494 | 11 |

## The run that the report quotes

```
DAV:   5    -0.554365749743E+03    0.82735E-03   -0.44297E-03  7184   0.468E-01    0.125E-01
DAV:   6    -0.554365829978E+03   -0.80235E-04   -0.11909E-03  7840   0.137E-01    0.764E-02
DAV:   7    -0.554365845015E+03   -0.15036E-04   -0.13246E-04  7832   0.706E-02    0.511E-02
DAV:   8    -0.554365843221E+03    0.17941E-05   -0.23039E-05  7024   0.320E-02    0.278E-02
DAV:   9    -0.554365845931E+03   -0.27107E-05   -0.74420E-06  4456   0.130E-02    0.116E-02
DAV:  10    -0.554365843217E+03    0.27147E-05   -0.15966E-06  3056   0.860E-03    0.459E-03
DAV:  11    -0.554365841894E+03    0.13228E-05   -0.11705E-06  2968   0.700E-03
   1 F= -.55436584E+03 E0= -.55436584E+03  d E =-.752774E-11
```

```
  FREE ENERGIE OF THE ION-ELECTRON SYSTEM (eV)
  ---------------------------------------------------
  free  energy   TOTEN  =      -554.36584189 eV

  energy  without entropy=     -554.36584189  energy(sigma->0) =     -554.36584189
 POSITION                                       TOTAL-FORCE (eV/Angst)
 -----------------------------------------------------------------------------------
     -0.97164     -2.90824     -1.13625         0.003818     -0.000451     -0.001063
     -0.97164     -6.74440     -1.13625         0.004280      0.001009     -0.000008
     -0.97164    -10.58057     -1.13625         0.003654      0.000390     -0.001221
      2.57353     -6.74440      5.00152         0.109787      0.043100     -0.041358
     -6.48544     -2.90824     -1.12904         0.003169      0.000582     -0.001195
     -6.48544     -6.74440     -1.12904         0.005099      0.000371      0.000398
     -6.48544    -10.58057     -1.12904         0.004723      0.001154     -0.001120
     -2.94026     -6.74440      5.00872         0.004054      0.000892      0.000024
     -0.01267     -8.66249      4.20873         0.050316      0.020816      0.034740
     -3.55784     -4.82632     -1.92903        -0.003846      0.000953      0.001034
     -3.55784     -8.66249     -1.92903        -0.004120     -0.000002      0.000375
     -3.55784    -12.49865     -1.92903        -0.004565      0.001651      0.000853
     -5.52646     -8.66249      4.21594        -0.004209     -0.000002      0.000443
     -9.07164     -4.82632     -1.92183        -0.001332      0.001622      0.002173
     -9.07164     -8.66249     -1.92183        -0.002984     -0.000145      0.000711
     -9.07164    -12.49865     -1.92183        -0.004254      0.001046      0.000872
    -10.05595     -8.60026      1.15065        -0.003279     -0.001614      0.000238
    -10.05595    -12.43643      1.15065        -0.003924     -0.000800      0.001261
    -13.60113     -8.60026     -4.98711        -0.004324     -0.001197     -0.000109
    -10.05595     -4.76410      1.15065        -0.002363     -0.000192      0.001151
     -4.54215     -8.60026      1.14345        -0.004120     -0.001085     -0.000188
     -4.54215    -12.43643      1.14345        -0.003240     -0.001876      0.001460
     -8.08733     -8.60026     -4.99432         0.094549      0.036257     -0.036673
     -4.54215     -4.76410      1.14345        -0.003373     -0.001007      0.001187
     -7.46975    -10.51835      1.94344         0.006145     -0.000836      0.000046
    -11.01493     -6.68218     -4.19433         0.003963     -0.000038     -0.000315
     -7.46975     -2.84601      1.94344         0.003268     -0.001359     -0.001274
     -7.46975     -6.68218      1.94344         0.005125     -0.000340     -0.000097
     -1.95595    -10.51835      1.93624         0.003703     -0.001548     -0.001094
     -5.50113     -6.68218     -4.20153         0.059425      0.021920      0.035755
     -1.95595     -2.84601      1.93624         0.002999     -0.000698     -0.001333
     -1.95595     -6.68218      1.93624         0.004003     -0.000069     -0.000441
     -2.73690      0.00000      0.00358        -0.289851     -0.115671      0.026939
     -2.75690     -3.83617      0.00360        -0.000652      0.000876      0.000326
     -2.75690     -7.67233      0.00360        -0.000133      0.000399      0.000205
     -2.75690    -11.50850      0.00360        -0.000553      0.000959      0.000393
     -8.27070      0.00000      0.01080         0.001135      0.000577     -0.000207
     -8.27070     -3.83617      0.01080        -0.000281      0.000329     -0.000121
     -8.27070     -7.67233      0.01080        -0.000135     -0.001674     -0.000664
     -8.27070    -11.50850      0.01080        -0.000263      0.000290     -0.000080
      1.77259     -9.59042      3.06888        -0.007774     -0.001657     -0.012033
     -1.77259     -5.75425     -3.06888         0.000038     -0.000239     -0.000073
     -1.77259     -9.59042     -3.06888         0.000074     -0.000349      0.000323
      1.77259     -5.75425      3.06888        -0.007897     -0.000216      0.001100
     -3.74121     -9.59042      3.07609         0.000022     -0.000284      0.000115
     -7.28639     -5.75425     -3.06168        -0.008068     -0.001525     -0.012591
     -7.28639     -9.59042     -3.06168        -0.007877      0.000055      0.001008
     -3.74121     -5.75425      3.07609         0.000066     -0.000377      0.000128
 -----------------------------------------------------------------------------------
    total drift:                                0.000134     -0.000112      0.000064
```

## Frequencies at the wave vectors that the supercell holds, in THz

(−0.250, 0.500, 0.000): 1.26 1.47 1.56 2.11 3.12 3.40 4.27 4.80 4.96 5.32 7.00 8.29 8.41 9.12 9.73 10.01 10.15 10.20

(0.000, 0.500, 0.500): 1.45 1.45 2.22 2.22 3.90 3.90 4.02 4.02 4.24 4.24 8.32 8.32 8.60 8.60 9.62 9.62 10.13 10.13

(0.250, 0.000, 0.500): 1.76 1.76 2.50 2.50 3.57 3.57 4.08 4.08 4.87 4.87 7.85 7.85 8.90 8.90 9.59 9.59 10.24 10.24

(0.500, 0.000, 0.000): 2.08 2.08 2.45 2.45 3.03 3.03 4.15 4.15 5.14 5.14 7.65 7.65 9.04 9.04 9.74 9.74 10.22 10.22

(0.500, 0.500, 0.500): 2.18 2.18 2.73 2.73 3.50 3.50 4.02 4.02 5.18 5.18 7.61 7.61 9.21 9.21 9.23 9.23 10.41 10.41

Further known sources of error: the phonons' missing dipole–dipole term.
